# Inelastic neutron scattering: SrEuCdSe3O9, polymorph S803

The nominal charges in SrEuCdSe3O9 are Sr +2, Eu +2, Cd +2, Se +4 and O -2.

Inelastic neutron scattering of polymorph S803: peaks of a powder's coherent one-phonon spectrum at 20 K, from the learned potential's phonons, averaged over Q from 2 to 10 1/Å
A peak is a bin, 1.31 meV wide, that stands over three combined standard errors above the dip between it and any higher one. The search starts after the first bin that lies wholly above 0.1 THz, and at most the ten highest are listed.
| Energy (meV) | THz | S (fm² per meV and atom) | Standard error of S over ten batches of directions |
| --- | --- | --- | --- |
| 9.8 | 2.37 | 0.1428 | ±0.0016 |
| 17.6 | 4.26 | 0.1253 | ±0.0021 |
| 24.2 | 5.84 | 0.0973 | ±0.0013 |
| 26.8 | 6.47 | 0.0798 | ±0.0018 |
| 34.6 | 8.37 | 0.0393 | ±0.0010 |
| 47.7 | 11.52 | 0.0469 | ±0.0005 |
| 50.3 | 12.15 | 0.0435 | ±0.0010 |
| 52.9 | 12.79 | 0.0336 | ±0.0006 |
| 58.1 | 14.05 | 0.0339 | ±0.0006 |
| 102.5 | 24.78 | 0.0261 | ±0.0003 |

Limits and warnings
The bars cover the sampling alone. Incoherent scattering, absorption, scattering by several phonons and the modes' widths are left out, as is which Q and E an instrument can reach.
With the force constants interpolated between the supercell's own wave vectors, S803 has imaginary modes down to 0.24i THz, which are left out of any sum that meets them. At q = (−1/16, −1/4, 1/8) in the conventional cell's reciprocal axes, interpolation gives 0.24i THz, and a supercell that holds that wave vector gives 0.57 THz. So that mode is an artefact of the interpolation.
In S803 41% of the rms force at 600 K isn't harmonic, so its values at that temperature and above are rough.
For Cd in S803 43% of the rms force isn't harmonic at 300 K, so that element's motion is rough from there.
No separate long-range electric term is added to the phonons, so the splitting of longitudinal from transverse optical modes is missing at Γ and rough near it.
Neutrons are strongly absorbed by natural Cd and Eu, and that absorption is left out.
The potential has no spins, and magnetic scattering is left out.
The scattering length of Cd is complex and depends on energy, and one real number is used for it.
The scattering length of Eu is complex and depends on energy, and one real number is used for it.

Wall time and hardware
The phonons, the pair distributions and the neutron spectra together, in the learned potential, for S803 (60 atoms in the cell): 45 s on one H100 and 20 CPU cores, both shared with up to five other calculations.
